# Local structure and the atoms' vibrations: LiGaPdI4, polymorph S41

The nominal charges in LiGaPdI4 are Li +1, Ga +1, Pd +2 and I -1.

Local structure and the atoms' vibrations of polymorph S41: near contacts, from the learned potential's harmonic phonons
| Pair | Contacts in the primitive cell | Mean length (Å) | Static variance (Å²) | Thermal σ² at 20 K (Å²) | At 300 K | Range of lengths (Å) | Range of σ² at 300 K |
| --- | --- | --- | --- | --- | --- | --- | --- |
| Li–Pd | 2 | 3.015 | 0.0000 | 0.0119 | 0.0298 | 3.015 to 3.015 | 0.0298 to 0.0298 |
| Li–I | 12 | 2.963 | 0.0008 | 0.0135 | 0.0379 | 2.919 to 3.004 | 0.0323 to 0.0439 |
| Ga–Pd | 4 | 2.463 | 0.0000 | 0.0021 | 0.0055 | 2.457 to 2.470 | 0.0052 to 0.0057 |
| Ga–I from 2.57 Å | 2 | 2.572 | 0.0000 | 0.0018 | 0.0042 | 2.568 to 2.575 | 0.0041 to 0.0043 |
| Ga–I from 2.78 Å | 4 | 2.785 | 0.0000 | 0.0032 | 0.0148 | 2.782 to 2.789 | 0.0146 to 0.0150 |
| Pd–I | 8 | 2.748 | 0.0076 | 0.0020 | 0.0068 | 2.660 to 2.836 | 0.0049 to 0.0086 |

The atoms' vibrations in S41, where β is the reduced partition function ratio for a nominal isotope one unit heavier than the element's mean mass
| Element | Kinetic energy at 300 K (meV) | Mean force constant (N/m) | 1000 ln β per mass unit at 300 K | At 600 K |
| --- | --- | --- | --- | --- |
| Li | 42.07 | 18 | 16.03 | 4.06 |
| Ga | 40.93 | 121 | 1.18 | 0.30 |
| Pd | 40.36 | 135 | 0.57 | 0.14 |
| I | 39.40 | 63 | 0.19 | 0.05 |

Limits and warnings
The motion is harmonic, so the peaks are symmetric. These values have no error bar of their own.
In S41 44% of the rms force at 600 K isn't harmonic, so its values at that temperature and above are rough.
For Li in S41 52% of the rms force isn't harmonic at 300 K, so that element's motion is rough from there.
No separate long-range electric term is added to the phonons, so the splitting of longitudinal from transverse optical modes is missing at Γ and rough near it.

Wall time and hardware
The phonons, the pair distributions and the neutron spectra together, in the learned potential, for S41 (14 atoms in the cell): 16 s on one H100 and 20 CPU cores, both shared with up to five other calculations.
